# Searches of neighbouring compositions: Cd5Bi6PbO18F6

DFT here is VASP in r²SCAN+rVV10. “The potential” is a learned interatomic potential.

BiPbO2F, as DFT relaxed it:
P3; a 7.194, b 7.194, c 5.964, α 90.0, β 90.0, γ 120.0
Bi 3d 0.659 0.639 0.916
Pb 3d 0.986 0.680 0.392
O 3d 0.712 0.729 0.258
O 3d 0.665 0.077 0.015
F 1a 0.000 0.000 0.624
F 1b 0.333 0.667 0.967
F 1c 0.667 0.333 0.663
Bi has 3 O at 2.10–2.19 Å; Pb has 3 O at 2.26–2.32 Å.

The relaxation of BiPbO2F on the coarser k-mesh, printed by the script:
step   energy/eV  volume/Å³  force/(eV/Å)  pressure/GPa  cycles
   1  -408.77395    266.424        0.4593         1.864      10
   2  -408.76795    271.785        0.4542         1.361      13
   3  -408.80892    268.965        0.0364        -0.086      14
   4  -408.81041    266.814        0.0215         0.072      11
   5  -408.81094    267.356        0.0074         0.062      12

VASP's OSZICAR for BiPbO2F, on the final 4×4×4 k-mesh:
       N       E                     dE             d eps       ncg     rms          rms(c)
DAV:   1    -0.408860134074E+03   -0.40886E+03   -0.26119E+00  3590   0.185E+01    0.176E+00
DAV:   2    -0.408810249100E+03    0.49885E-01   -0.39671E-01  4760   0.667E+00    0.753E-01
DAV:   3    -0.408811166332E+03   -0.91723E-03   -0.60998E-02  4942   0.228E+00    0.452E-01
DAV:   4    -0.408811455226E+03   -0.28889E-03   -0.66834E-03  4640   0.109E+00    0.218E-01
DAV:   5    -0.408811715092E+03   -0.25987E-03   -0.17728E-03  4158   0.355E-01    0.450E-02
DAV:   6    -0.408811724840E+03   -0.97483E-05   -0.18695E-04  4584   0.174E-01    0.226E-02
DAV:   7    -0.408811733184E+03   -0.83435E-05   -0.92517E-05  4704   0.837E-02    0.168E-02
DAV:   8    -0.408811730490E+03    0.26939E-05   -0.16393E-05  2712   0.631E-02
   1 F= -.40881173E+03 E0= -.40881173E+03  d E =-.288247-151

CdBi2O3F2, as DFT relaxed it:
C2/c; a 9.233, b 10.481, c 5.411, α 90.0, β 114.3, γ 90.0
Cd 4e 0.500 0.408 0.250
Bi 8f 0.670 0.112 0.107
O 4e 0.500 0.004 0.250
O 8f 0.816 0.974 0.406
F 8f 0.402 0.248 0.946
Cd has 6 O/F at 2.26–2.30 Å; Bi has 4 O at 2.18–2.31 Å.

The relaxation of CdBi2O3F2 on the coarser k-mesh, printed by the script:
step   energy/eV  volume/Å³  force/(eV/Å)  pressure/GPa  cycles
   1   -345.8572    237.086        0.3771         2.028       8
   2  -345.85203    241.852        0.3859         0.499      30
   3   -345.8954    238.802        0.0563         0.149      13
   4  -345.89691    238.728        0.0098        -0.047      13

VASP's OSZICAR for CdBi2O3F2, on the final 5×4×4 k-mesh:
       N       E                     dE             d eps       ncg     rms          rms(c)
DAV:   1    -0.345877266510E+03   -0.34588E+03   -0.29179E+00  6844   0.192E+01    0.131E+00
DAV:   2    -0.345896933559E+03   -0.19667E-01   -0.32146E-01  8612   0.464E+00    0.927E-01
DAV:   3    -0.345896286692E+03    0.64687E-03   -0.17250E-02  8468   0.118E+00    0.429E-01
DAV:   4    -0.345896963750E+03   -0.67706E-03   -0.51735E-03  8788   0.587E-01    0.111E-01
DAV:   5    -0.345896998756E+03   -0.35006E-04   -0.72442E-04  7836   0.385E-01    0.557E-02
DAV:   6    -0.345897009505E+03   -0.10749E-04   -0.24696E-04  9180   0.117E-01    0.352E-02
DAV:   7    -0.345897005770E+03    0.37343E-05   -0.42624E-05  6532   0.113E-01
   1 F= -.34589701E+03 E0= -.34589701E+03  d E =-.223544E-19

CdBiOF3, as DFT relaxed it:
P21/m; a 6.165, b 3.671, c 6.881, α 90.0, β 92.8, γ 90.0
Cd 2e 0.744 0.250 0.608
Bi 2e 0.224 0.250 0.904
O 2e 0.855 0.250 0.916
F 2e 0.638 0.750 0.445
F 2e 0.955 0.250 0.338
F 2e 0.477 0.250 0.164
Cd has 5 O/F at 2.19–2.36 Å; Bi has 5 O/F at 2.28–2.59 Å.

The relaxation of CdBiOF3 on the coarser k-mesh, printed by the script:
step   energy/eV  volume/Å³  force/(eV/Å)  pressure/GPa  cycles
   1  -210.84401    154.324        0.3469         1.897       8
   2  -210.86915    155.469          0.06          0.19      12
   3  -210.87015    155.541        0.0102         0.096      13

VASP's OSZICAR for CdBiOF3, on the final 6×4×4 k-mesh:
       N       E                     dE             d eps       ncg     rms          rms(c)
DAV:   1    -0.210867369380E+03   -0.21087E+03   -0.20055E+00  7856   0.173E+01    0.197E+00
DAV:   2    -0.210869628804E+03   -0.22594E-02   -0.22992E-01  9400   0.486E+00    0.559E-01
DAV:   3    -0.210869603805E+03    0.24999E-04   -0.13183E-02  9456   0.111E+00    0.305E-01
DAV:   4    -0.210869940882E+03   -0.33708E-03   -0.19686E-03  9192   0.487E-01    0.105E-01
DAV:   5    -0.210870037961E+03   -0.97079E-04   -0.34293E-04  9672   0.206E-01    0.247E-02
DAV:   6    -0.210870042330E+03   -0.43683E-05   -0.19765E-05  7048   0.678E-02    0.121E-02
DAV:   7    -0.210870046397E+03   -0.40674E-05   -0.81957E-06  5512   0.312E-02    0.512E-03
DAV:   8    -0.210870048014E+03   -0.16167E-05   -0.31240E-06  4160   0.215E-02
   1 F= -.21087005E+03 E0= -.21087005E+03  d E =-.950649E-20

Cd2BiO2F3, as DFT relaxed it:
Pna21; a 5.862, b 5.987, c 13.019, α 90.0, β 90.0, γ 90.0
Cd 4a 0.785 0.994 0.547
Cd 4a 0.766 0.975 0.894
Bi 4a 0.773 0.959 0.251
O 4a 0.492 0.787 0.329
O 4a 0.150 0.869 0.893
F 4a 0.151 0.850 0.542
F 4a 0.499 0.793 0.102
F 4a 0.827 0.895 0.715
Cd has 6 O/F at 2.17–2.49 Å; Bi has 3 O at 2.16–2.20 Å.

The relaxation of Cd2BiO2F3 on the coarser k-mesh, printed by the script:
step   energy/eV  volume/Å³  force/(eV/Å)  pressure/GPa  cycles
   1  -533.54766    456.216        0.4599         1.584       9
   2  -533.51291    447.149         0.447         3.133      12
   3  -533.63697    456.204        0.1025         0.029      28
   4  -533.64085    456.861        0.0182        -0.081      13

VASP's OSZICAR for Cd2BiO2F3, on the final 4×4×2 k-mesh:
       N       E                     dE             d eps       ncg     rms          rms(c)
DAV:   1    -0.533643093799E+03   -0.53364E+03   -0.55453E+00  8984   0.184E+01    0.214E+00
DAV:   2    -0.533655792048E+03   -0.12698E-01   -0.55463E-01 10752   0.441E+00    0.152E+00
DAV:   3    -0.533653987498E+03    0.18046E-02   -0.39193E-02 10456   0.145E+00    0.634E-01
DAV:   4    -0.533654811529E+03   -0.82403E-03   -0.94872E-03 10808   0.497E-01    0.186E-01
DAV:   5    -0.533654850363E+03   -0.38834E-04   -0.14494E-03  9816   0.402E-01    0.619E-02
DAV:   6    -0.533654903340E+03   -0.52978E-04   -0.33190E-04 10424   0.999E-02    0.348E-02
DAV:   7    -0.533654908792E+03   -0.54517E-05   -0.82410E-05  7864   0.880E-02
   1 F= -.53365491E+03 E0= -.53365491E+03  d E =-.111787-137

BiOF, as DFT relaxed it:
P4/nmm (origin choice 1); a 3.730, b 3.730, c 6.176, α 90.0, β 90.0, γ 90.0
Bi 2c 0.000 0.500 0.791
O 2a 0.000 0.000 0.000
F 2c 0.500 0.000 0.652
Bi has 4 O at 2.27 Å.

The relaxation of BiOF on the coarser k-mesh, printed by the script:
step   energy/eV  volume/Å³  force/(eV/Å)  pressure/GPa  cycles
   1   -144.9093     86.766        0.0468        -0.943       8
   2  -144.91194      85.93        0.0089          0.04      10

VASP's OSZICAR for BiOF, on the final 6×6×4 k-mesh:
       N       E                     dE             d eps       ncg     rms          rms(c)
DAV:   1    -0.144934100608E+03   -0.14493E+03   -0.13119E+00  3376   0.173E+01    0.124E+00
DAV:   2    -0.144911405970E+03    0.22695E-01   -0.13918E-01  4768   0.570E+00    0.537E-01
DAV:   3    -0.144911595467E+03   -0.18950E-03   -0.16815E-02  4000   0.130E+00    0.312E-01
DAV:   4    -0.144912001924E+03   -0.40646E-03   -0.34172E-03  4784   0.760E-01    0.930E-02
DAV:   5    -0.144911915683E+03    0.86241E-04   -0.45002E-04  4608   0.336E-01    0.301E-02
DAV:   6    -0.144911926877E+03   -0.11194E-04   -0.12738E-04  4688   0.116E-01    0.150E-02
DAV:   7    -0.144911930270E+03   -0.33935E-05   -0.14435E-05  4480   0.648E-02    0.361E-03
DAV:   8    -0.144911930228E+03    0.42178E-07   -0.10015E-06  2416   0.143E-02
   1 F= -.14491193E+03 E0= -.14491193E+03  d E =-.582644E-20

PbO, as DFT relaxed it:
P4/nmm (origin choice 1); a 3.985, b 3.985, c 5.025, α 90.0, β 90.0, γ 90.0
Pb 2c 0.500 0.000 0.236
O 2a 0.500 0.500 0.000
Pb has 4 O at 2.32 Å.

The relaxation of PbO on the coarser k-mesh, printed by the script:
step   energy/eV  volume/Å³  force/(eV/Å)  pressure/GPa  cycles
   1  -127.69711     84.921        0.1228        -0.824       8
   2   -127.7068     83.228        0.1306        -0.402      10
   3  -127.71627     79.609        0.0481         0.247      10
   4  -127.71657     79.813        0.0018         0.007      11

VASP's OSZICAR for PbO, on the final 6×6×5 k-mesh:
       N       E                     dE             d eps       ncg     rms          rms(c)
DAV:   1    -0.127782765779E+03   -0.12778E+03   -0.16720E+00  4128   0.115E+01    0.154E+00
DAV:   2    -0.127721828173E+03    0.60938E-01   -0.56727E-01  5248   0.476E+00    0.696E-01
DAV:   3    -0.127719608908E+03    0.22193E-02   -0.31322E-02  4032   0.145E+00    0.335E-01
DAV:   4    -0.127719691572E+03   -0.82664E-04   -0.67646E-03  4784   0.773E-01    0.940E-02
DAV:   5    -0.127719535578E+03    0.15599E-03   -0.10456E-03  4816   0.357E-01    0.335E-02
DAV:   6    -0.127719552186E+03   -0.16608E-04   -0.11076E-04  4112   0.795E-02    0.119E-02
DAV:   7    -0.127719550943E+03    0.12427E-05   -0.59169E-06  4224   0.252E-02    0.138E-03
DAV:   8    -0.127719551588E+03   -0.64457E-06   -0.41376E-07  2656   0.421E-03
   1 F= -.12771955E+03 E0= -.12771955E+03  d E =-.124540E-24

Bi7O5F11, as DFT relaxed it:
C2; a 13.476, b 5.473, c 9.139, α 90.0, β 95.6, γ 90.0
Bi 4c 0.929 0.501 0.789
Bi 4c 0.693 0.015 0.640
Bi 2b 0.000 0.104 0.500
Bi 4c 0.625 0.580 0.920
O 2a 0.000 0.295 0.000
O 4c 0.558 0.786 0.725
O 4c 0.892 0.378 0.551
F 2a 0.000 0.799 0.000
F 4c 0.557 0.279 0.718
F 4c 0.677 0.365 0.480
F 4c 0.811 0.452 0.035
F 4c 0.860 0.126 0.808
F 4c 0.744 0.633 0.740
Bi has 4 to 6 O/F at 2.13–2.49 Å.

The relaxation of Bi7O5F11 on the coarser k-mesh, printed by the script:
step   energy/eV  volume/Å³  force/(eV/Å)  pressure/GPa  cycles
   1  -516.43525    343.527        0.0792        -1.427       8
   2  -516.47453      336.7        0.0829         -0.07      11
   3  -516.48024    335.401        0.0112         0.011      11

VASP's OSZICAR for Bi7O5F11, on the final 5×4×3 k-mesh:
       N       E                     dE             d eps       ncg     rms          rms(c)
DAV:   1    -0.516560754694E+03   -0.51656E+03   -0.37820E+00 11231   0.204E+01    0.223E+00
DAV:   2    -0.516482715467E+03    0.78039E-01   -0.59337E-01 14332   0.726E+00    0.108E+00
DAV:   3    -0.516482055796E+03    0.65967E-03   -0.10138E-01 14703   0.233E+00    0.558E-01
DAV:   4    -0.516482619890E+03   -0.56409E-03   -0.16548E-02 13588   0.159E+00    0.248E-01
DAV:   5    -0.516482496828E+03    0.12306E-03   -0.17242E-03 13564   0.413E-01    0.377E-02
DAV:   6    -0.516482550841E+03   -0.54013E-04   -0.47924E-04 15228   0.170E-01    0.291E-02
DAV:   7    -0.516482563449E+03   -0.12608E-04   -0.57248E-05  9004   0.726E-02    0.149E-02
DAV:   8    -0.516482562074E+03    0.13745E-05   -0.56317E-06  5580   0.307E-02
   1 F= -.51648256E+03 E0= -.51648256E+03  d E =-.194406E-69

O, as DFT relaxed it:
C2/m; a 5.628, b 3.272, c 4.215, α 90.0, β 121.6, γ 90.0
O 4i 0.521 0.500 0.156
O–O contacts of 1.21 Å.

The relaxation of O on the coarser k-mesh, printed by the script:
step  energy/eV  volume/Å³  force/(eV/Å)  pressure/GPa  cycles
   1    -11.602     37.096        1.6861          -3.3      19
   2   -11.6032     36.359        1.6812        -3.323      12
   3   -11.6108     32.084        1.4125         -2.62      13
   4  -11.61164     31.813        1.3278         3.004      12
   5  -11.62405     36.474        0.3525        -0.935      14
   6  -11.62739     34.811        0.1658        -0.515      12
   7  -11.62689     31.366        0.0635          0.44      13
   8  -11.63092     33.064        0.2554        -0.515      13
   9  -11.63252     32.194          0.31        -0.506      11
  10  -11.63317      32.34        0.2846         0.635      12
  11  -11.63546     32.888        0.1296        -0.302      12
  12  -11.63578     32.996        0.1049        -0.259      11
  13  -11.63597     33.188        0.0408        -0.013      12
  14  -11.63599     33.132        0.0681        -0.212      12
  15  -11.63602     33.067        0.0033        -0.077      12

VASP's OSZICAR for O, on the final 13×12×9 k-mesh:
       N       E                     dE             d eps       ncg     rms          rms(c)
DAV:   1     0.924235187546E+02    0.92424E+02   -0.59968E+03 53452   0.733E+02
DAV:   2    -0.907791549631E+01   -0.10150E+03   -0.86574E+02 66642   0.289E+02
DAV:   3    -0.157691580353E+02   -0.66912E+01   -0.65895E+01 77135   0.691E+01
DAV:   4    -0.158821616989E+02   -0.11300E+00   -0.11291E+00 70098   0.115E+01
DAV:   5    -0.158847937027E+02   -0.26320E-02   -0.26316E-02 74327   0.192E+00
DAV:   6    -0.158848735420E+02   -0.79839E-04   -0.79832E-04 71868   0.349E-01    0.607E+00
DAV:   7    -0.115517171239E+02    0.43332E+01   -0.76151E-01 62070   0.124E+01    0.411E+00
DAV:   8    -0.116418191329E+02   -0.90102E-01   -0.29687E-01 72993   0.553E+00    0.193E+00
DAV:   9    -0.116138669820E+02    0.27952E-01   -0.87754E-02 82262   0.281E+00    0.983E-01
DAV:  10    -0.116348087841E+02   -0.20942E-01   -0.29323E-02 63256   0.196E+00    0.320E-01
DAV:  11    -0.116356508221E+02   -0.84204E-03   -0.21245E-03 70067   0.524E-01    0.127E-01
DAV:  12    -0.116357506184E+02   -0.99796E-04   -0.32597E-04 62289   0.226E-01    0.687E-02
DAV:  13    -0.116358714025E+02   -0.12078E-03   -0.10593E-04 60684   0.107E-01    0.123E-02
DAV:  14    -0.116358758479E+02   -0.44454E-05   -0.63748E-06 76452   0.201E-02    0.783E-03
DAV:  15    -0.116358775286E+02   -0.16807E-05   -0.58867E-06 61994   0.245E-02    0.395E-03
DAV:  16    -0.116358774535E+02    0.75158E-07   -0.82432E-07 63200   0.829E-03
   1 F= -.11635877E+02 E0= -.11635877E+02  d E =-.857000E-19  mag=     2.0000

The lowest states of the two searches for CdBiOF3, in the potential:
group  atoms  Å³/atom  meV/atom
P21/m     12    12.86       0.0
Pbcm      24    14.17       2.3
P-4       24    14.17       2.8
Pmc21     12    12.95       8.0
Pmc21     12    12.95       8.0
Pna21     24    14.45       8.0
P21/m     12    13.90       8.1
P21/m     12    13.90       8.1
P2/c      24    14.12       8.4
P21/c     24    14.59      10.1
Cc        12    14.59      11.1
C2/c      24    13.99      11.7

The lowest of them:
P21/m; a 6.161, b 3.657, c 6.861, α 90.0, β 93.3, γ 90.0
Cd 2e 0.745 0.750 0.604
Bi 2e 0.223 0.750 0.907
O 2e 0.855 0.750 0.916
F 2e 0.637 0.250 0.446
F 2e 0.958 0.750 0.339
F 2e 0.474 0.750 0.162
Cd has 5 O/F at 2.21–2.36 Å; Bi has 4 O/F at 2.26–2.27 Å.

The lowest states of the two searches for CdBi2O2F4, in the potential:
group  atoms  Å³/atom  meV/atom
C2        18    14.70       0.0
C2        18    14.70       0.0
Cmce      18    14.73       0.1
Cmce      18    14.73       0.1
Aea2      18    14.76       0.1
Cmcm      18    14.75       0.5
Cmc21     18    14.76       0.6
Cmc21     18    14.78       0.6
P2/c      36    14.62       5.6
C2/c      54    14.61       5.7
Cm        18    14.58       5.7
Cccm      18    14.57       6.0

The lowest of them:
C2; a 5.426, b 17.908, c 5.445, α 90.0, β 90.6, γ 90.0
Cd 4c 0.743 0.499 0.759
Bi 4c 0.750 0.353 0.202
Bi 4c 0.202 0.145 0.261
O 2a 0.000 0.082 0.000
O 2b 0.000 0.074 0.500
O 2a 0.500 0.422 0.000
O 2a 0.000 0.421 0.000
F 2b 0.500 0.420 0.500
F 2a 0.500 0.077 0.000
F 4c 0.839 0.203 0.287
F 2b 0.000 0.425 0.500
F 4c 0.267 0.294 0.156
F 2b 0.500 0.072 0.500
Cd has 8 O/F at 2.33–2.40 Å; Bi has 3 or 4 O/F at 2.12–2.44 Å.

The lowest states of the two searches for Cd2BiOF5, in the potential:
group  atoms  Å³/atom  meV/atom
P-1       18    13.59       0.0
P-1       18    13.60       0.0
P-1       18    14.17       2.5
P-1       18    14.17       2.5
P-1       18    14.16       3.6
P-1       18    14.16       3.6
Pc        18    13.93       3.7
Pc        18    13.94       3.7
P-1       18    13.59       3.9
P-1       18    14.21       4.1
Cc        18    14.15       4.2
Cc        18    14.09       4.3

The lowest of them:
P-1; a 6.614, b 6.646, c 6.752, α 81.8, β 70.3, γ 61.2
Cd 2i 0.254 0.507 0.748
Cd 2i 0.426 0.171 0.251
Bi 2i 0.924 0.148 0.782
O 2i 0.792 0.164 0.124
F 2i 0.371 0.500 0.386
F 2i 0.524 0.176 0.881
F 2i 0.932 0.830 0.650
F 2i 0.883 0.494 0.877
F 2i 0.300 0.171 0.624
Cd has 8 O/F at 2.23–2.48 Å; Bi has 6 O/F at 2.17–2.42 Å.

The lowest states of the two searches for CdBi3O3F5, in the potential:
group  atoms  Å³/atom  meV/atom
P1        24    13.70       0.0
Pc        24    13.60       1.0
P1        24    15.44       1.1
P1        12    13.59       1.2
Pc        24    14.88       1.6
Pm        12    13.69       1.6
Pm        12    13.69       1.6
Pc        24    14.59       2.3
P1        24    14.46       2.9
Pc        24    14.91       3.2
Pm        12    13.51       3.3
Pm        12    13.51       3.3

The lowest of them:
P1; a 3.638, b 9.477, c 9.639, α 81.8, β 89.7, γ 89.4
Cd 0.493 0.702 0.198
Cd 0.515 0.196 0.699
Bi 0.011 0.474 0.962
Bi 0.004 0.528 0.543
Bi 0.501 0.808 0.830
Bi 0.009 0.965 0.471
Bi 0.936 0.036 0.063
Bi 0.510 0.347 0.305
O 0.005 0.702 0.940
O 0.491 0.899 0.027
O 0.508 0.508 0.093
O 0.007 0.498 0.323
O 0.508 0.397 0.529
O 0.510 0.011 0.585
F 0.012 0.323 0.732
F 0.011 0.281 0.150
F 0.523 0.197 0.939
F 0.510 0.560 0.787
F 0.011 0.200 0.452
F 0.991 0.828 0.233
F 0.007 0.785 0.645
F 0.498 0.701 0.432
F 0.538 0.056 0.259
F 0.994 0.019 0.820
Cd has 5 O/F at 2.21–2.33 Å; Bi has 4 to 8 O/F at 2.14–2.59 Å.

The lowest states of the two searches for CdBi2O3F2, in the potential:
group  atoms  Å³/atom  meV/atom
C2/c      16    14.82       0.0
C2/c      16    14.82       0.0
P1        32    14.70       3.1
P-1       16    14.76       7.3
P-1       16    14.76       7.3
P-1       16    14.95       7.8
P-1       16    14.95       7.8
P-1       16    15.32      11.5
P1        32    15.05      13.7
P21       32    14.78      15.2
P1        32    14.95      15.3
P21/c     32    14.81      17.1

The lowest of them:
C2/c; a 9.175, b 10.534, c 5.384, α 90.0, β 114.3, γ 90.0
Cd 4e 0.500 0.405 0.750
Bi 8f 0.671 0.110 0.602
O 4e 0.500 0.005 0.750
O 8f 0.816 0.976 0.903
F 8f 0.403 0.250 0.444
Cd has 6 O/F at 2.23–2.31 Å; Bi has 4 O at 2.15–2.31 Å.

The lowest states of the two searches for Cd2BiO2F3, in the potential:
group  atoms  Å³/atom  meV/atom
Pna21     32    14.26       0.0
Cc        16    13.99       1.0
P-1       16    14.56       2.6
Pc        32    14.12       4.4
Pc        32    14.12       4.7
P-1       16    14.18       6.2
P1        16    15.38       6.9
Cc        16    14.28       7.5
P1        32    14.29       7.7
P1        16    15.13       9.0
P21/c     32    15.28      16.9
P1        32    15.09      17.1

The lowest of them:
Pna21; a 5.871, b 5.966, c 13.025, α 90.0, β 90.0, γ 90.0
Cd 4a 0.791 0.994 0.550
Cd 4a 0.771 0.972 0.893
Bi 4a 0.768 0.956 0.254
O 4a 0.484 0.789 0.329
O 4a 0.156 0.873 0.893
F 4a 0.151 0.846 0.538
F 4a 0.493 0.792 0.099
F 4a 0.834 0.899 0.716
Cd has 6 O/F at 2.17–2.52 Å; Bi has 3 O at 2.13–2.17 Å.

The lowest states of the two searches for CdBiPbO3F, in the potential:
group  atoms  Å³/atom  meV/atom
C2        14    16.80       0.0
P1        28    16.78       3.1
Pc        14    16.91       6.8
P1        28    17.00       9.9
P1        14    17.20      11.6
P1        28    16.87      12.8
P21/m     28    16.57      13.1
P21       28    16.73      22.8
P1        28    16.84      23.1
P21       28    17.44      23.3
P1        28    16.75      23.6
P1        28    17.52      24.6

The lowest of them:
C2; a 16.750, b 5.545, c 5.065, α 90.0, β 90.2, γ 90.0
Cd 4c 0.752 0.402 0.313
Bi 4c 0.910 0.966 0.292
Pb 4c 0.914 0.463 0.745
O 2b 0.000 0.247 0.500
O 4c 0.843 0.675 0.454
O 4c 0.842 0.167 0.556
O 2b 0.000 0.764 0.500
F 4c 0.737 0.545 0.909
Cd has 6 O/F at 2.21–2.35 Å; Bi has 4 O at 2.08–2.41 Å; Pb has 4 O at 2.23–2.53 Å.

The lowest states of the two searches for BiPbO2F, in the potential:
group  atoms  Å³/atom  meV/atom
P3        15    17.76       0.0
P1        20    17.38       5.9
P1        15    17.83       6.5
P1        15    17.89       7.9
P1        15    17.80       8.1
P21/c     20    17.27       8.5
P21/c     20    17.26       8.5
P21/m     10    16.66       8.9
P21/c     20    17.25       9.6
P21/c     20    17.14       9.8
P-1       20    17.09       9.9
P-1       10    17.12      10.5

The lowest of them:
P3; a 7.188, b 7.188, c 5.954, α 90.0, β 90.0, γ 120.0
Bi 3d 0.636 0.977 0.917
Pb 3d 0.684 0.699 0.391
O 3d 0.734 0.018 0.256
O 3d 0.079 0.415 0.019
F 1a 0.000 0.000 0.618
F 1c 0.667 0.333 0.959
F 1b 0.333 0.667 0.668
Bi has 3 O at 2.08–2.18 Å; Pb has 3 O at 2.24–2.30 Å.

The lowest states of the two searches for BiOF, in the potential:
group   atoms  Å³/atom  meV/atom
P-421m     12    14.32       0.0
P-421m     12    14.32       0.0
Pba2       24    14.34       0.2
Pba2       24    14.33       0.2
Pca21      12    14.32       0.2
Pca21      12    14.31       0.2
Pc         18    14.27       0.4
Pmn21       6    14.24       0.7
Pmn21       6    14.24       0.7
P1         18    14.24       0.8
P-1        18    16.46      14.8
Pnma       12    14.29      17.1

The lowest of them:
P-421m; a 5.265, b 5.265, c 6.200, α 90.0, β 90.0, γ 90.0
Bi 4e 0.740 0.760 0.293
O 2b 0.000 0.000 0.500
O 2c 0.500 0.000 0.504
F 4e 0.780 0.720 0.847
Bi has 4 O at 2.22–2.31 Å.

The lowest states of the two searches for Cd2PbO3F2, in the potential:
group  atoms  Å³/atom  meV/atom
P-1       48    12.74       0.0
P-1       48    12.61       1.0
C2/m      16    12.58       1.1
Cm        48    12.79       2.8
Pmn21     16    13.79       6.2
P1        48    12.76       6.8
P1        32    13.89       6.9
Cm         8    13.92       8.9
P1        32    13.87       9.7
P1        32    13.87      12.6
P1        32    13.97      12.9
P1        32    13.92      13.1

The lowest of them:
P-1; a 8.586, b 8.614, c 8.668, α 79.7, β 78.7, γ 79.5
Cd 2i 0.117 0.978 0.129
Cd 2i 0.538 0.024 0.195
Cd 2i 0.212 0.330 0.181
Cd 2i 0.470 0.656 0.132
Cd 2i 0.801 0.960 0.454
Cd 2i 0.851 0.327 0.533
Pb 2i 0.455 0.323 0.462
Pb 2i 0.191 0.688 0.858
Pb 2i 0.126 0.333 0.786
O 2i 0.362 0.167 0.353
O 2i 0.222 0.909 0.895
O 2i 0.654 0.797 0.321
O 2i 0.053 0.235 0.028
O 2i 0.269 0.443 0.904
O 2i 0.418 0.567 0.386
O 2i 0.010 0.190 0.691
O 2i 0.299 0.779 0.609
O 2i 0.952 0.421 0.272
F 2i 0.214 0.610 0.138
F 2i 0.513 0.365 0.127
F 2i 0.390 0.140 0.009
F 2i 0.328 0.872 0.245
F 2i 0.832 0.590 0.521
F 2i 0.036 0.103 0.358
Cd has 5 to 7 O/F at 2.17–2.59 Å; Pb has 5 O at 2.06–2.28 Å.
